# The study of a defect in HSE06 for F1-1: Sc2SnI8

Its self-consistent runs, the preliminary ones and those for corrections included. Energies and band edges depend on the cutoff and k-points, and different programs and functionals share no zero. A gap that is reported also takes in k-points off these meshes
| Program | Functional | Cutoff (eV) | Cell | Å³/atom | k-points | Energy (eV) | Band edges on its mesh (eV) | Pressure (GPa) | Largest force (eV/Å) |
| --- | --- | --- | --- | --- | --- | --- | --- | --- | --- |
| Our DFT code | r2scan+rvv10 | 500 | Sc4Sn2I16 | 39.310 | 7 | −141073.82599 | 5.0573 7.0367 | −0.144 | 0.0240 |
| Our DFT code | r2scan+rvv10 | 500 | Sc4Sn2I16 | 38.980 | 7 | −141073.82930 | 5.1714 7.1341 | −0.000 | 0.0018 |
| Our DFT code | r2scan+rvv10 | 500 | Sc4Sn2I16 | 38.980 | 31 | −141073.82875 | 5.2318 7.1225 | 0.000 | 0.0019 |
| Our DFT code | r2scan (the frozen core as stored) | 500 | Sc4Sn2I16 | 38.980 | 7 | −141114.26527 | 5.1838 7.1536 | 0.711 | 0.0200 |
| Our DFT code | r2scan (the frozen core as stored) | 500 | Sc4Sn2I16 | 38.980 | 31 | −141114.26474 | 5.2425 7.1428 | 0.712 | 0.0203 |
| Our DFT code | r2scan (the frozen core as stored) | 500 | Sc4Sn2I16 | 38.980 | 31 | −141114.26474 | 5.2425 7.1428 |  |  |
| Our DFT code | hse06 (the frozen core as stored) | 500 | Sc4Sn2I16 | 38.980 | 4 | −140906.86086 | 4.9493 7.5834 |  |  |
| Our DFT code | r2scan (the frozen core as stored) | 500 | Sc4Sn2I16 | 38.980 | 14 | −141114.26469 | 5.2011 7.1366 | 0.712 | 0.0202 |
| VASP | r2scan | 330 | Sc4Sn2I16 | 38.980 | 14 | −514.06232 |  | 0.692 | 0.0074 |
| VASP | r2scan+rvv10 | 330 | Sc4Sn2I16 | 38.980 | 14 | −508.55625 |  | 0.089 | 0.0394 |
| Our DFT code | r2scan | 500 | Sc4Sn2I16 | 38.980 | 7 | −141114.27891 | 5.1847 7.1536 | 0.713 | 0.0194 |
| Our DFT code | r2scan | 500 | Sc4Sn2I16 | 38.980 | 31 | −141114.27837 | 5.2434 7.1428 | 0.713 | 0.0197 |
| Our DFT code | r2scan | 500 | Sc4Sn2I16 | 38.980 | 7 | −141114.27891 | 5.1847 7.1536 |  |  |
| Our DFT code | r2scan | 500 | Sc4Sn2I16 | 38.980 | 13 | −141114.27851 | 5.2255 7.1435 |  |  |

Its other runs
| Program | Run | Functional | Cutoff or basis | Atoms | k-mesh | Charge | Energy (eV) | Levels round the gap (eV) |
| --- | --- | --- | --- | --- | --- | --- | --- | --- |
| VASP | supercell | pbesol | 300 eV | 66 | one point |  | −257.62113 | 2.240 2.456 4.191 4.220 |
| VASP | supercell | pbesol | 300 eV | 66 | one point | -1 | −252.64301 | 2.394 2.474 4.128 4.148 |
| VASP | supercell | pbesol | 300 eV | 66 | one point | +1 | −257.71438 | 2.256 2.279 2.497 4.151 |
| VASP | supercell | pbesol | 300 eV | 66 | one point | +1 | −257.71673 | 2.257 2.277 2.493 4.153 |
| VASP | supercell | pbesol | 300 eV | 66 | one point | +1 | −257.71338 | 2.252 2.274 2.491 4.150 |
| VASP | supercell | pbesol | 300 eV | 66 | one point | +1 | −257.55529 | 2.278 2.450 4.164 4.189; 2.181 2.279 2.347 2.518 |
| VASP | supercell | pbesol | 300 eV | 66 | one point | -3 | −244.21027 | 2.441 4.277 4.290 4.324 |
| VASP | supercell | pbesol | 300 eV | 66 | one point | -3 | −244.20896 | 2.437 4.277 4.290 4.325 |
| VASP | supercell | pbesol | 300 eV | 66 | one point | -3 | −244.21273 | 2.450 4.279 4.291 4.326 |
| VASP | supercell | pbesol | 300 eV | 66 | one point | -3 | −244.21348 | 2.451 4.278 4.291 4.325 |
| VASP | supercell | pbesol | 300 eV | 66 | one point | -3 | −244.21881 | 2.451 4.281 4.293 4.328 |
| VASP | supercell | pbesol | 300 eV | 66 | one point | -1 | −252.71666 | 2.298 2.521 4.132 4.153 |
| VASP | supercell | pbesol | 300 eV | 66 | one point | -3 | −244.27280 | 2.506 4.290 4.298 4.334 |
| VASP | supercell | pbesol | 300 eV | 66 | one point | -2 | −248.56788 | 2.503 4.163 4.181 4.231; 2.290 2.504 4.276 4.295 |
| VASP | supercell | pbesol | 300 eV | 66 | one point | -2 | −248.56928 | 2.499 4.161 4.184 4.233; 2.289 2.500 4.276 4.295 |
| VASP | supercell | pbesol | 300 eV | 66 | one point |  | −255.23422 | 2.275 2.475 4.141 4.167; 2.281 2.300 2.519 4.142 |
| VASP | supercell | pbesol | 300 eV | 66 | one point |  | −255.23266 | 2.269 2.478 4.146 4.171; 2.279 2.293 2.524 4.147 |
| VASP | supercell | r2scan+rvv10 | 330 eV | 66 | one point |  | −1525.67635 | 2.334 2.556 4.497 4.521 |
| VASP | supercell | r2scan+rvv10 | 330 eV | 66 | one point | -1 | −1518.43444 | 2.357 2.562 4.418 4.438 |
| VASP | supercell | r2scan+rvv10 | 330 eV | 66 | one point | +1 | −1523.53290 | 2.312 2.343 2.556 4.451 |
| VASP | supercell | r2scan+rvv10 | 330 eV | 66 | one point |  | −1521.00233 | 2.313 2.510 4.442 4.459; 2.342 2.369 2.588 4.443 |
| VASP | supercell distorted for a carrier | pbesol | 300 eV | 66 | one point | -1 | −252.46747 | 2.381 2.894 4.098 4.120 |
| VASP | supercell distorted for a carrier | r2scan+rvv10 | 330 eV | 66 | one point | -1 | −1518.18374 | 2.483 2.939 4.357 4.376 |
| VASP | supercell | pbesol | 300 eV | 66 | one point | -1 | −252.72037 | 2.299 2.509 4.136 4.156 |
| VASP | supercell | hse06 | 330 eV | 66 | one point |  | −289.95793 | 2.044 2.239 4.851 4.866; 2.098 2.155 2.454 4.852 |
| VASP | supercell | hse06 | 330 eV | 66 | one point | -1 | −287.59915 | 2.091 2.281 4.826 4.845 |
| VASP | supercell | hse06 | 330 eV | 66 | one point |  | −292.92343 | 2.077 2.303 4.913 4.933 |
| VASP | supercell | hse06 | 330 eV | 66 | one point |  | −289.85133 | 2.038 2.221 4.847 4.868; 2.076 2.188 2.496 4.848 |
